# Local structure and the atoms' vibrations: BaTi12Zn4, polymorph S112

BaTi12Zn4 is treated as an alloy, with no charges.

Local structure and the atoms' vibrations of polymorph S112: near contacts, from the learned potential's harmonic phonons
| Pair | Contacts in the primitive cell | Mean length (Å) | Static variance (Å²) | Thermal σ² at 20 K (Å²) | At 300 K | Range of lengths (Å) | Range of σ² at 300 K |
| --- | --- | --- | --- | --- | --- | --- | --- |
| Ti–Ti | 112 | 2.899 | 0.0012 | 0.0035 | 0.0085 | 2.811 to 2.943 | 0.0067 to 0.0109 |
| Ti–Zn | 52 | 2.781 | 0.0001 | 0.0032 | 0.0081 | 2.770 to 2.801 | 0.0077 to 0.0128 |
| Ba–Ti from 3.79 Å | 4 | 3.794 | 0.0000 | 0.0039 | 0.0186 | 3.794 to 3.794 | 0.0186 to 0.0186 |
| Ba–Ti from 4.10 Å | 4 | 4.097 | 0.0000 | 0.0041 | 0.0199 | 4.097 to 4.097 | 0.0199 to 0.0199 |
| Zn–Zn from 2.92 Å | 12 | 2.920 | 0.0000 | 0.0040 | 0.0145 | 2.920 to 2.920 | 0.0144 to 0.0147 |
| Zn–Zn from 3.48 Å | 1 | 3.475 | 0.0000 | 0.0083 | 0.0589 | 3.475 to 3.475 | 0.0589 to 0.0589 |
| Ba–Zn | 12 | 3.466 | 0.0106 | 0.0045 | 0.0242 | 3.352 to 3.601 | 0.0153 to 0.0336 |
| Ba–Ba | 5 | 4.091 | 0.0059 | 0.0038 | 0.0250 | 3.937 to 4.129 | 0.0193 to 0.0275 |

The atoms' vibrations in S112, where β is the reduced partition function ratio for a nominal isotope one unit heavier than the element's mean mass
| Element | Kinetic energy at 300 K (meV) | Mean force constant (N/m) | 1000 ln β per mass unit at 300 K | At 600 K |
| --- | --- | --- | --- | --- |
| Ti | 41.72 | 114 | 2.33 | 0.59 |
| Zn | 40.28 | 79 | 0.88 | 0.22 |
| Ba | 39.17 | 43 | 0.11 | 0.03 |

Limits and warnings
The motion is harmonic, so the peaks are symmetric. These values have no error bar of their own. In a shaken cell the potential's harmonic forces are 1.05 times r²SCAN+rVV10's, and σ² goes as the inverse square root of that ratio when cold and as its inverse when hot.
No G(r) is given for neutrons, since the mean scattering length that divides it is near zero or isn't tabulated.

Wall time and hardware
The phonons, the pair distributions and the neutron spectra together, in the learned potential, for S112 (34 atoms in the cell): 62 s on one H100 and 20 CPU cores, both shared with up to five other calculations.
